# Inelastic neutron scattering: SbWS4F, polymorph S35

The nominal charges in SbWS4F are Sb +3, W +6, S -2 and F -1.

Inelastic neutron scattering of polymorph S35: peaks of a powder's coherent one-phonon spectrum at 20 K, from the learned potential's phonons, averaged over Q from 2 to 10 1/Å
A peak is a bin, 1.01 meV wide, that stands over three combined standard errors above the dip between it and any higher one. The search starts after the first bin that lies wholly above 0.1 THz, and at most the ten highest are listed.
| Energy (meV) | THz | S (fm² per meV and atom) | Standard error of S over ten batches of directions |
| --- | --- | --- | --- |
| 2.5 | 0.61 | 0.2248 | ±0.0040 |
| 11.6 | 2.81 | 0.0661 | ±0.0010 |
| 17.7 | 4.28 | 0.0415 | ±0.0010 |
| 23.8 | 5.75 | 0.0244 | ±0.0007 |
| 26.8 | 6.49 | 0.0278 | ±0.0005 |
| 28.8 | 6.98 | 0.0193 | ±0.0004 |
| 31.9 | 7.71 | 0.0171 | ±0.0003 |
| 33.9 | 8.20 | 0.0176 | ±0.0003 |
| 41.0 | 9.91 | 0.0133 | ±0.0004 |
| 45.0 | 10.89 | 0.0258 | ±0.0005 |

Limits and warnings
The bars cover the sampling alone. Incoherent scattering, absorption, scattering by several phonons and the modes' widths are left out, as is which Q and E an instrument can reach.
With the force constants interpolated between the supercell's own wave vectors, S35 has imaginary modes down to 0.11i THz, which are left out of any sum that meets them. At q = (1/8, 1/8, 3/8) in the conventional cell's reciprocal axes, interpolation gives 0.11i THz, and a supercell that holds that wave vector gives 0.31 THz. So that mode is an artefact of the interpolation.
In S35 41% of the rms force at 300 K isn't harmonic, so its values at that temperature and above are rough.
No separate long-range electric term is added to the phonons, so the splitting of longitudinal from transverse optical modes is missing at Γ and rough near it.

Wall time and hardware
The phonons, the pair distributions and the neutron spectra together, in the learned potential, for S35 (42 atoms in the cell): 20 s on one H100 and 20 CPU cores, both shared with up to five other calculations.
